# More states and competing phases in DFT: Er3Bi8Sb

DFT here is VASP in r²SCAN+rVV10.

Bi, as DFT relaxed it:
R-3m; a 4.528, b 4.528, c 12.037, α 90.0, β 90.0, γ 120.0
Bi 6c 0.000 0.000 0.767
Bi has 6 neighbours at 3.06–3.56 Å.

The relaxation of Bi on the coarser k-mesh, printed by the script:
step   energy/eV  volume/Å³  force/(eV/Å)  pressure/GPa  cycles
   1  -115.73897      73.71        0.0258         -0.84       9
   2  -115.74498     72.238        0.0727        -0.457       9
   3  -115.74702     70.928        0.0179         0.108       9
   4  -115.74729     71.253         0.003         0.017      10

VASP's OSZICAR for Bi, on the final 9×10×8 k-mesh:
       N       E                     dE             d eps       ncg     rms          rms(c)
DAV:   1    -0.115738957875E+03   -0.11574E+03   -0.39924E-01 30664   0.118E+01    0.359E-01
DAV:   2    -0.115739669736E+03   -0.71186E-03   -0.25602E-02 36060   0.219E+00    0.211E-01
DAV:   3    -0.115740140295E+03   -0.47056E-03   -0.30769E-03 35984   0.853E-01    0.762E-02
DAV:   4    -0.115740250332E+03   -0.11004E-03   -0.16896E-04 33220   0.203E-01    0.285E-02
DAV:   5    -0.115740265076E+03   -0.14745E-04   -0.33732E-05 32004   0.566E-02    0.408E-03
DAV:   6    -0.115740266153E+03   -0.10767E-05   -0.14826E-06 27898   0.131E-02    0.181E-03
DAV:   7    -0.115740266861E+03   -0.70761E-06   -0.26646E-07 17068   0.595E-03    0.585E-04
DAV:   8    -0.115740267071E+03   -0.20999E-06   -0.94704E-08 16560   0.618E-03
   1 F= -.11574027E+03 E0= -.11574004E+03  d E =-.450374E-03

Er3BiSb2, as DFT relaxed it:
P-3m1; a 4.353, b 4.353, c 10.627, α 90.0, β 90.0, γ 120.0
Er 2d 0.333 0.667 0.171
Er 1b 0.000 0.000 0.500
Bi 1a 0.000 0.000 0.000
Sb 2d 0.667 0.333 0.335
Er has 6 neighbours at 3.06–3.10 Å; Bi has 6 neighbours at 3.10 Å; Sb has 6 neighbours at 3.06 Å.

The relaxation of Er3BiSb2 on the coarser k-mesh, printed by the script:
step   energy/eV  volume/Å³  force/(eV/Å)  pressure/GPa  cycles
   1  -217.01705    177.383        0.0718         -1.09      11
   2  -217.02718    173.859        0.0796         0.241      15
   3  -217.02866    174.346        0.0228         0.018      11
   4   -217.0295     174.36        0.0051         0.032      14

VASP's OSZICAR for Er3BiSb2, on the final 9×9×3 k-mesh:
       N       E                     dE             d eps       ncg     rms          rms(c)
DAV:   1    -0.216991257043E+03   -0.21699E+03   -0.22729E+00  6048   0.183E+01    0.193E+00
DAV:   2    -0.217004701539E+03   -0.13444E-01   -0.17148E-01  6200   0.673E+00    0.156E+00
DAV:   3    -0.217008426965E+03   -0.37254E-02   -0.37254E-02  6200   0.271E+00    0.551E-01
DAV:   4    -0.217009695306E+03   -0.12683E-02   -0.56714E-03  6168   0.155E+00    0.139E-01
DAV:   5    -0.217009886907E+03   -0.19160E-03   -0.13367E-03  6168   0.586E-01    0.336E-02
DAV:   6    -0.217009915015E+03   -0.28108E-04   -0.32412E-04  6174   0.260E-01    0.235E-02
DAV:   7    -0.217009921528E+03   -0.65130E-05   -0.81920E-05  5210   0.139E-01    0.309E-03
DAV:   8    -0.217009921508E+03    0.20118E-07   -0.22244E-05  4264   0.732E-02    0.235E-03
DAV:   9    -0.217009921343E+03    0.16577E-06   -0.81467E-06  3862   0.378E-02
   1 F= -.21700992E+03 E0= -.21700747E+03  d E =-.490964E-02

Er5BiSb4, as DFT relaxed it:
R-3m; a 4.340, b 4.340, c 53.090, α 90.0, β 90.0, γ 120.0
Er 6c 0.000 0.000 0.701
Er 3b 0.667 0.333 0.833
Er 6c 0.333 0.667 0.767
Bi 3a 0.000 0.000 0.000
Sb 6c 0.667 0.333 0.933
Sb 6c 0.333 0.667 0.866
Er has 6 neighbours at 3.05–3.10 Å; Bi has 6 neighbours at 3.10 Å; Sb has 6 neighbours at 3.05–3.07 Å.

The relaxation of Er5BiSb4 on the coarser k-mesh, printed by the script:
step   energy/eV  volume/Å³  force/(eV/Å)  pressure/GPa  cycles
   1  -340.32261    294.444        0.0767        -1.258      12
   2  -340.34598    288.594        0.0845         0.049      10
   3   -340.3469    288.631        0.0161         0.035      11

VASP's OSZICAR for Er5BiSb4, on the final 9×9×2 k-mesh:
       N       E                     dE             d eps       ncg     rms          rms(c)
DAV:   1    -0.340319107829E+03   -0.34032E+03   -0.36458E+00 14048   0.209E+01    0.242E+00
DAV:   2    -0.340343774254E+03   -0.24666E-01   -0.39375E-01 15200   0.872E+00    0.188E+00
DAV:   3    -0.340352240861E+03   -0.84666E-02   -0.93499E-02 15136   0.464E+00    0.115E+00
DAV:   4    -0.340356674821E+03   -0.44340E-02   -0.21032E-02 15200   0.225E+00    0.121E-01
DAV:   5    -0.340356645926E+03    0.28895E-04   -0.38347E-03 15104   0.109E+00    0.131E-01
DAV:   6    -0.340356832419E+03   -0.18649E-03   -0.11857E-03 15152   0.533E-01    0.344E-02
DAV:   7    -0.340356844772E+03   -0.12354E-04   -0.34986E-04 14904   0.357E-01    0.251E-02
DAV:   8    -0.340356866451E+03   -0.21679E-04   -0.14358E-04 12388   0.140E-01    0.112E-02
DAV:   9    -0.340356863744E+03    0.27074E-05   -0.44551E-05  8096   0.902E-02    0.318E-03
DAV:  10    -0.340356864212E+03   -0.46785E-06   -0.19622E-05  8084   0.499E-02
   1 F= -.34035686E+03 E0= -.34035214E+03  d E =-.943886E-02

Er6BiSb5, as DFT relaxed it:
C2/m; a 7.503, b 13.003, c 7.516, α 90.0, β 109.5, γ 90.0
Er 8j 0.752 0.332 0.252
Er 4i 0.253 0.000 0.749
Bi 2a 0.000 0.000 0.000
Sb 4h 0.000 0.166 0.500
Sb 4g 0.000 0.333 0.000
Sb 2d 0.500 0.000 0.500
Er has 6 neighbours at 3.04–3.09 Å; Bi has 6 neighbours at 3.09 Å; Sb has 6 neighbours at 3.04–3.07 Å.

The relaxation of Er6BiSb5 on the coarser k-mesh, printed by the script:
step   energy/eV  volume/Å³  force/(eV/Å)  pressure/GPa  cycles
   1  -402.03159    351.802        0.0491        -1.121      12
   2  -402.05323    344.813        0.0551         0.211      12
   3  -402.05506    345.669        0.0078         0.037      12

VASP's OSZICAR for Er6BiSb5, on the final 5×6×6 k-mesh:
       N       E                     dE             d eps       ncg     rms          rms(c)
DAV:   1    -0.401990921140E+03   -0.40199E+03   -0.44470E+00 18142   0.241E+01    0.250E+00
DAV:   2    -0.402014599896E+03   -0.23679E-01   -0.44657E-01 19800   0.110E+01    0.199E+00
DAV:   3    -0.402020390302E+03   -0.57904E-02   -0.10409E-01 19798   0.493E+00    0.118E+00
DAV:   4    -0.402025322161E+03   -0.49319E-02   -0.23273E-02 19784   0.276E+00    0.132E-01
DAV:   5    -0.402025695590E+03   -0.37343E-03   -0.45730E-03 19742   0.111E+00    0.103E-01
DAV:   6    -0.402025926562E+03   -0.23097E-03   -0.15200E-03 19590   0.574E-01    0.586E-02
DAV:   7    -0.402025940908E+03   -0.14346E-04   -0.49486E-04 19364   0.377E-01    0.256E-02
DAV:   8    -0.402025930412E+03    0.10496E-04   -0.17335E-04 15046   0.219E-01    0.368E-02
DAV:   9    -0.402025952541E+03   -0.22129E-04   -0.76837E-05 13646   0.191E-01    0.495E-03
DAV:  10    -0.402025955322E+03   -0.27813E-05   -0.26417E-05  9976   0.670E-02
   1 F= -.40202596E+03 E0= -.40202087E+03  d E =-.101614E-01

ErBi, as DFT relaxed it:
Fm-3m; a 6.226, b 6.226, c 6.226, α 90.0, β 90.0, γ 90.0
Er 4b 0.500 0.000 0.000
Bi 4a 0.000 0.000 0.000
Er has 6 neighbours at 3.11 Å; Bi has 6 neighbours at 3.11 Å.

The relaxation of ErBi on the coarser k-mesh, printed by the script:
step  energy/eV  volume/Å³  force/(eV/Å)  pressure/GPa  cycles
   1  -93.66081     60.976             0         -0.65       9
   2  -93.66102     59.765             0         0.634       9
   3  -93.66211     60.336             0         0.011      11

VASP's OSZICAR for ErBi, on the final 9×9×9 k-mesh:
       N       E                     dE             d eps       ncg     rms          rms(c)
DAV:   1    -0.936851821207E+02   -0.93685E+02   -0.59092E-01  3648   0.973E+00    0.136E+00
DAV:   2    -0.936659201633E+02    0.19262E-01   -0.29724E-02  3200   0.236E+00    0.893E-01
DAV:   3    -0.936651382891E+02    0.78187E-03   -0.71413E-03  3664   0.778E-01    0.362E-01
DAV:   4    -0.936654285649E+02   -0.29028E-03   -0.10593E-03  3456   0.515E-01    0.399E-02
DAV:   5    -0.936654431608E+02   -0.14596E-04   -0.65494E-05  3504   0.112E-01    0.152E-02
DAV:   6    -0.936654403580E+02    0.28028E-05   -0.36038E-06  3360   0.192E-02    0.395E-03
DAV:   7    -0.936654392007E+02    0.11573E-05   -0.14559E-06  3360   0.163E-02    0.414E-03
DAV:   8    -0.936654386241E+02    0.57658E-06   -0.22425E-08  1792   0.197E-03
   1 F= -.93665439E+02 E0= -.93664491E+02  d E =-.189492E-02

ErSb, as DFT relaxed it:
Fm-3m; a 6.116, b 6.116, c 6.116, α 90.0, β 90.0, γ 90.0
Er 4a 0.000 0.000 0.000
Sb 4b 0.500 0.000 0.000
Er has 6 neighbours at 3.06 Å; Sb has 6 neighbours at 3.06 Å.

The relaxation of ErSb on the coarser k-mesh, printed by the script:
step  energy/eV  volume/Å³  force/(eV/Å)  pressure/GPa  cycles
   1  -61.67004     57.598             0        -0.434       9
   2  -61.66842     56.453             0         0.965       9
   3  -61.67062      57.19             0         0.046      10

VASP's OSZICAR for ErSb, on the final 9×9×9 k-mesh:
       N       E                     dE             d eps       ncg     rms          rms(c)
DAV:   1    -0.616938117150E+02   -0.61694E+02   -0.76189E-01  3760   0.124E+01    0.130E+00
DAV:   2    -0.616744970526E+02    0.19315E-01   -0.33474E-02  3344   0.540E+00    0.856E-01
DAV:   3    -0.616734987708E+02    0.99828E-03   -0.86365E-03  3696   0.164E+00    0.363E-01
DAV:   4    -0.616739160161E+02   -0.41725E-03   -0.12007E-03  2752   0.139E+00    0.518E-02
DAV:   5    -0.616739537219E+02   -0.37706E-04   -0.12909E-04  3680   0.339E-01    0.198E-02
DAV:   6    -0.616739502070E+02    0.35149E-05   -0.55864E-06  3200   0.543E-02    0.795E-03
DAV:   7    -0.616739486125E+02    0.15945E-05   -0.26203E-06  2992   0.377E-02    0.394E-03
DAV:   8    -0.616739475676E+02    0.10449E-05   -0.14527E-07  2096   0.586E-03    0.887E-04
DAV:   9    -0.616739473502E+02    0.21742E-06   -0.26953E-08  2368   0.283E-03
   1 F= -.61673947E+02 E0= -.61673056E+02  d E =-.178331E-02

Further known sources of error: the mesh of k-points or wave vectors.
